# Thermal expansion and heat capacity: Rb3Li2Tl2Ag2Sb9O27, polymorph S6

The nominal charges in Rb3Li2Tl2Ag2Sb9O27 are Rb +1, Li +1, Tl +1, Ag +1, Sb +5 and O -2.

Thermal expansion and heat capacity of polymorph S6, from harmonic phonons in the learned potential
| At 300 K | Value | Error bar | The bar covers |
| --- | --- | --- | --- |
| Volume expansion, first order (10⁻⁶/K) | 29.0 | ±1.9 | supercell, mesh and strain; the two theories |
| Volume expansion, quasi-harmonic over volume (10⁻⁶/K) | 30.9 | ±1.9 | the two theories; the fit's range |
| Grüneisen parameter, αBV/Cv | 0.86 | ±0.05 | supercell, mesh and strain; the two theories |
| Cp (J/(K mol of atoms)) | 19.01 | ±0.02 | supercell, mesh and strain; the expansion's bar |
| Vibrational entropy (J/(K mol of atoms)) | 21.79 | ±0.01 | supercell, mesh and strain |
| Static bulk modulus (GPa) | 64.1 | ±0.1 | supercell, mesh and strain |
| Bulk modulus, quasi-harmonic over volume (GPa) | 59.5 | ±0.6 | the fit's range |
| Cp (J/(g K)) | 0.353 | ±0.001 | supercell, mesh and strain; the expansion's bar |
| Debye temperature of the hot limit, from the mean square frequency (K) | 783 | not calculated | nothing |

Linear expansion of S6 at 300 K, to first order (10⁻⁶/K)
| Run | Along a | Along b | Along c | Least principal value | Middle | Greatest |
| --- | --- | --- | --- | --- | --- | --- |
| Main | 20.0 | 6.0 | 6.2 | 1.5 | 6.3 | 21.2 |
| Repeated with other settings | 19.7 | 5.8 | 7.9 | 1.2 | 6.3 | 21.6 |

Against temperature
| T (K) | Volume expansion, first order (10⁻⁶/K) | Volume expansion, quasi-harmonic over volume (10⁻⁶/K) | Cp, first order (J/(g K)) | Bulk modulus, quasi-harmonic over volume (GPa) |
| --- | --- | --- | --- | --- |
| 100 | 19.8 | 20.6 | 0.154 | 61.6 |
| 200 | 25.6 | 26.8 | 0.277 | 60.6 |
| 300 | 29.0 | 30.9 | 0.353 | 59.5 |
| 400 | 31.0 | 33.5 | 0.395 | 58.3 |
| 600 | 32.8 | 36.7 | 0.435 | 55.9 |
| 900 | 33.7 | 40.1 | 0.459 | 52.2 |

Sources of the error bar on the first-order volume expansion of S6, added in quadrature
| Source | Arithmetic | Change (10⁻⁶/K) |
| --- | --- | --- |
| supercell, mesh and strain | 29.11 − 29.03 | 0.08 |
| the two theories | 30.88 − 29.03 | 1.85 |

Limits and warnings
No bar covers anharmonicity beyond the quasi-harmonic level or the functional's error.
With the force constants interpolated between the supercell's own wave vectors, S6 has imaginary modes down to 0.57i THz, which are left out of any sum that meets them. At q = (−1/12, 1/6, 1/12) in the conventional cell's reciprocal axes, interpolation gives 0.57i THz, and a supercell that holds that wave vector gives 0.42 THz. So that mode is an artefact of the interpolation. False softness tends to overstate the atoms' thermal motion, and makes other values that hang on the lowest modes less sure.
For Tl in S6 54% of the rms force isn't harmonic at 300 K, so that element's motion is rough from there.
No separate long-range electric term is added to the phonons, so the splitting of longitudinal from transverse optical modes is missing at Γ and rough near it.
Values above room temperature assume that the phase survives.

Wall time and hardware
The relaxation and the phonons at rest, under strain and at each volume, with their tests, in the learned potential, for S6 (45 atoms in the cell): 210 s on one H100 and 20 CPU cores, both shared with up to five other calculations.
